# A comparison of methods: Cs3MgZnNiF9

The nominal charges in Cs3MgZnNiF9 are Cs +1, Mg +2, Zn +2, Ni +2 and F -1.

VASP's OUTCAR for polymorph F1, relaxed in r2SCAN+D3(BJ)
  FREE ENERGIE OF THE ION-ELECTRON SYSTEM (eV)
  ---------------------------------------------------
  free  energy   TOTEN  =      -359.20206391 eV
  energy  without entropy=     -359.20206391  energy(sigma->0) =     -359.20206391
 Edisp (eV)   -2.05338
  in kB      -4.28435    -4.87543    -4.24233     0.00000     0.00000     0.01667
  external pressure =       -4.47 kB  Pullay stress =        0.00 kB
 VOLUME and BASIS-vectors are now :
 -----------------------------------------------------------------------------
  energy-cutoff  :      600.00
  volume of cell :      480.16
      direct lattice vectors                 reciprocal lattice vectors
     0.000000000 -6.124730625  0.000000000     0.000000000 -0.163272487  0.000000000
    -8.194952495  0.000000000 -0.002786436    -0.122010625  0.000000000 -0.046195311
     3.621578708  0.000000000 -9.565280035     0.000035543  0.000000000 -0.104531313
  length of vectors
     6.124730625  8.194952969 10.227923273     0.163272487  0.130463020  0.104531319

VASP's OUTCAR for polymorph F1, relaxed in r2SCAN+D4
  FREE ENERGIE OF THE ION-ELECTRON SYSTEM (eV)
  ---------------------------------------------------
  free  energy   TOTEN  =      -358.40109112 eV
  energy  without entropy=     -358.40109112  energy(sigma->0) =     -358.40109112
  Edisp (eV):   -1.24364
  in kB      -3.94490    -4.51209    -3.87295     0.00000     0.00000     0.02948
  external pressure =       -4.11 kB  Pullay stress =        0.00 kB
 VOLUME and BASIS-vectors are now :
 -----------------------------------------------------------------------------
  energy-cutoff  :      600.00
  volume of cell :      482.75
      direct lattice vectors                 reciprocal lattice vectors
    -0.000000000 -6.136547905  0.000000000    -0.000000000 -0.162958070  0.000000000
    -8.207883222  0.000000000 -0.004043848    -0.121811384  0.000000000 -0.046090689
     3.625830972 -0.000000000 -9.582575119     0.000051404 -0.000000000 -0.104336632
  length of vectors
     6.136547905  8.207884218 10.245603747     0.162958070  0.130239644  0.104336645

VASP's OUTCAR for polymorph F2, relaxed in r2SCAN+D3(BJ)
  FREE ENERGIE OF THE ION-ELECTRON SYSTEM (eV)
  ---------------------------------------------------
  free  energy   TOTEN  =      -718.06705248 eV
  energy  without entropy=     -718.06705248  energy(sigma->0) =     -718.06705248
 Edisp (eV)   -4.23274
  in kB      -3.96222    -3.94205    -3.94860     0.00394     0.00269    -0.00637
  external pressure =       -3.95 kB  Pullay stress =        0.00 kB
 VOLUME and BASIS-vectors are now :
 -----------------------------------------------------------------------------
  energy-cutoff  :      600.00
  volume of cell :      933.44
      direct lattice vectors                 reciprocal lattice vectors
    10.382256303 -0.001391683 -0.001464516     0.096324660  0.016476684  0.030300982
    -1.770628373 10.352460107 -0.000628333     0.000021783  0.096602924  0.062628405
    -1.769101252 -5.630492092  8.685524448     0.000016243  0.000009767  0.115143735
  length of vectors
    10.382256499 10.502787987 10.500975925     0.102313590  0.115127940  0.115143737

VASP's OUTCAR for polymorph F2, relaxed in r2SCAN+D4
  FREE ENERGIE OF THE ION-ELECTRON SYSTEM (eV)
  ---------------------------------------------------
  free  energy   TOTEN  =      -716.41165126 eV
  energy  without entropy=     -716.41165126  energy(sigma->0) =     -716.41165126
  Edisp (eV):   -2.56037
  in kB      -3.90179    -3.86949    -3.88222     0.00228     0.00247    -0.00715
  external pressure =       -3.88 kB  Pullay stress =        0.00 kB
 VOLUME and BASIS-vectors are now :
 -----------------------------------------------------------------------------
  energy-cutoff  :      600.00
  volume of cell :      937.98
      direct lattice vectors                 reciprocal lattice vectors
    10.397789272 -0.001847888 -0.002222568     0.096183682  0.016453442  0.030257923
    -1.773729933 10.370106739 -0.000663592     0.000030504  0.096440242  0.062525946
    -1.772134013 -5.640107111  8.700185859     0.000024574  0.000011559  0.114952572
  length of vectors
    10.397789674 10.520704924 10.518768995     0.102164369  0.114935699  0.114952575

VASP's OUTCAR for polymorph F2, relaxed in r2SCAN+rVV10
  FREE ENERGIE OF THE ION-ELECTRON SYSTEM (eV)
  ---------------------------------------------------
  free  energy   TOTEN  =      -696.56395682 eV
  energy  without entropy=     -696.56395682  energy(sigma->0) =     -696.56395682
  in kB      -4.40074    -4.42332    -4.44671    -0.01531    -0.00385     0.00231
  external pressure =       -4.42 kB  Pullay stress =        0.00 kB
 VOLUME and BASIS-vectors are now :
 -----------------------------------------------------------------------------
  energy-cutoff  :      600.00
  volume of cell :      926.87
      direct lattice vectors                 reciprocal lattice vectors
    10.361179667  0.004535794 -0.000116531     0.096529215 -0.034511540  0.000002952
     3.526372702  9.863309106  0.000195575    -0.000045011  0.101403038 -0.055122944
     1.762984481  4.931865810  9.071119707     0.000001241 -0.000002630  0.110241162
  length of vectors
    10.361180660 10.474739662 10.474570511     0.102513100  0.115417144  0.110241162

VASP's OUTCAR for polymorph F3, relaxed in r2SCAN+D3(BJ)
  FREE ENERGIE OF THE ION-ELECTRON SYSTEM (eV)
  ---------------------------------------------------
  free  energy   TOTEN  =      -717.54921253 eV
  energy  without entropy=     -717.54921253  energy(sigma->0) =     -717.54921253
 Edisp (eV)   -4.33849
  in kB      -4.22026    -4.98616    -4.17321    -0.00000    -0.00000    -0.00099
  external pressure =       -4.46 kB  Pullay stress =        0.00 kB
 VOLUME and BASIS-vectors are now :
 -----------------------------------------------------------------------------
  energy-cutoff  :      600.00
  volume of cell :      911.64
      direct lattice vectors                 reciprocal lattice vectors
     0.000000000  6.031998701  0.000000000     0.032479813  0.165782529  0.011697275
    -3.535727454  0.000000000  9.817651180     0.000010913 -0.000000000  0.101861287
    15.394771416 -3.015999351 -0.001649342     0.064959625 -0.000000000  0.023394550
  length of vectors
     6.031998701 10.434924213 15.687423044     0.169338748  0.101861288  0.069043884

VASP's OUTCAR for polymorph F3, relaxed in r2SCAN+D4
  FREE ENERGIE OF THE ION-ELECTRON SYSTEM (eV)
  ---------------------------------------------------
  free  energy   TOTEN  =      -715.85545201 eV
  energy  without entropy=     -715.85545201  energy(sigma->0) =     -715.85545201
  Edisp (eV):   -2.62806
  in kB      -4.34829    -5.10399    -4.30754     0.00000    -0.00000     0.00307
  external pressure =       -4.59 kB  Pullay stress =        0.00 kB
 VOLUME and BASIS-vectors are now :
 -----------------------------------------------------------------------------
  energy-cutoff  :      600.00
  volume of cell :      916.03
      direct lattice vectors                 reciprocal lattice vectors
     0.000000000  6.042138213  0.000000000     0.032432061  0.165504324  0.011680245
    -3.541613760  0.000000000  9.833854791     0.000017127 -0.000000000  0.101695691
    15.417778275 -3.021069106 -0.002596500     0.064864122 -0.000000000  0.023360490
  length of vectors
     6.042138213 10.452163799 15.710975534     0.169056050  0.101695692  0.068942490

VASP's OUTCAR for polymorph F3, relaxed in r2SCAN+rVV10
  FREE ENERGIE OF THE ION-ELECTRON SYSTEM (eV)
  ---------------------------------------------------
  free  energy   TOTEN  =      -696.11246783 eV
  energy  without entropy=     -696.11246783  energy(sigma->0) =     -696.11246783
  in kB      -4.86547    -5.69360    -4.87298     0.00000    -0.00000     0.02109
  external pressure =       -5.14 kB  Pullay stress =        0.00 kB
 VOLUME and BASIS-vectors are now :
 -----------------------------------------------------------------------------
  energy-cutoff  :      600.00
  volume of cell :      906.64
      direct lattice vectors                 reciprocal lattice vectors
     0.000000000  6.020054903  0.000000000     0.032536388  0.166111442  0.011704270
    -3.525416456  0.000000000  9.800211381     0.000035621 -0.000000000  0.102051429
    15.369339432 -3.010027452 -0.005364676     0.065072776 -0.000000000  0.023408539
  length of vectors
     6.020054903 10.415023010 15.661318228     0.169672088  0.102051436  0.069155086

VASP's OUTCAR for CsNiF3, relaxed in r2SCAN+D3(BJ)
  FREE ENERGIE OF THE ION-ELECTRON SYSTEM (eV)
  ---------------------------------------------------
  free  energy   TOTEN  =      -186.58473768 eV
  energy  without entropy=     -186.58473768  energy(sigma->0) =     -186.58473768
 Edisp (eV)   -0.98642
  in kB      -9.29147    -9.29147    -9.20478    -0.00000     0.00000    -0.00000
  external pressure =       -9.26 kB  Pullay stress =        0.00 kB
 VOLUME and BASIS-vectors are now :
 -----------------------------------------------------------------------------
  energy-cutoff  :      600.00
  volume of cell :      239.52
      direct lattice vectors                 reciprocal lattice vectors
    -6.116684828  0.000000000 -0.000000000    -0.163487253 -0.094389410  0.090184545
     3.058342414 -5.297204448  0.000000000    -0.000000000 -0.188778819  0.045092272
     3.058342414  1.765734816  7.392249620    -0.000000000  0.000000000  0.135276817
  length of vectors
     6.116684828  6.116684828  8.192474120     0.209214470  0.194089556  0.135276817

VASP's OUTCAR for CsNiF3, relaxed in r2SCAN+D4
  FREE ENERGIE OF THE ION-ELECTRON SYSTEM (eV)
  ---------------------------------------------------
  free  energy   TOTEN  =      -186.26793490 eV
  energy  without entropy=     -186.26793490  energy(sigma->0) =     -186.26793490
  Edisp (eV):   -0.66606
  in kB      -9.08518    -9.08518    -9.05649     0.00000     0.00000    -0.00000
  external pressure =       -9.08 kB  Pullay stress =        0.00 kB
 VOLUME and BASIS-vectors are now :
 -----------------------------------------------------------------------------
  energy-cutoff  :      600.00
  volume of cell :      240.63
      direct lattice vectors                 reciprocal lattice vectors
    -6.126965377  0.000000000 -0.000000000    -0.163212935 -0.094231032  0.090070308
     3.063482688 -5.306107664  0.000000000    -0.000000000 -0.188462064  0.045035154
     3.063482688  1.768702555  7.401625276    -0.000000000  0.000000000  0.135105462
  length of vectors
     6.126965377  6.126965377  8.203492649     0.208879414  0.193768198  0.135105462

VASP's OUTCAR for MgF2, relaxed in r2SCAN+D3(BJ)
  FREE ENERGIE OF THE ION-ELECTRON SYSTEM (eV)
  ---------------------------------------------------
  free  energy   TOTEN  =       -44.27965403 eV
  energy  without entropy=      -44.27965403  energy(sigma->0) =      -44.27965403
 Edisp (eV)   -0.42473
  in kB      -3.54588    -3.54588    -3.62063     0.00000     0.00000     0.00000
  external pressure =       -3.57 kB  Pullay stress =        0.00 kB
 VOLUME and BASIS-vectors are now :
 -----------------------------------------------------------------------------
  energy-cutoff  :      600.00
  volume of cell :       63.90
      direct lattice vectors                 reciprocal lattice vectors
     0.000000000  0.000000000  3.027199881     0.000000000  0.000000000  0.330338279
     4.594356341  0.000000000  0.000000000     0.217658346  0.000000000  0.000000000
     0.000000000  4.594356341  0.000000000     0.000000000  0.217658346  0.000000000
  length of vectors
     3.027199881  4.594356341  4.594356341     0.330338279  0.217658346  0.217658346

VASP's OUTCAR for MgF2, relaxed in r2SCAN+D4
  FREE ENERGIE OF THE ION-ELECTRON SYSTEM (eV)
  ---------------------------------------------------
  free  energy   TOTEN  =       -44.14452019 eV
  energy  without entropy=      -44.14452019  energy(sigma->0) =      -44.14452019
  Edisp (eV):   -0.28848
  in kB      -3.31510    -3.31510    -3.33143    -0.00000     0.00000     0.00000
  external pressure =       -3.32 kB  Pullay stress =        0.00 kB
 VOLUME and BASIS-vectors are now :
 -----------------------------------------------------------------------------
  energy-cutoff  :      600.00
  volume of cell :       64.10
      direct lattice vectors                 reciprocal lattice vectors
     0.000000000  0.000000000  3.030078548     0.000000000  0.000000000  0.330024448
     4.599328942  0.000000000  0.000000000     0.217423022  0.000000000  0.000000000
     0.000000000  4.599328942  0.000000000     0.000000000  0.217423022  0.000000000
  length of vectors
     3.030078548  4.599328942  4.599328942     0.330024448  0.217423022  0.217423022

VASP's OUTCAR for Cs7Mg6F19, relaxed in r2SCAN+D3(BJ)
  FREE ENERGIE OF THE ION-ELECTRON SYSTEM (eV)
  ---------------------------------------------------
  free  energy   TOTEN  =      -384.49052093 eV
  energy  without entropy=     -384.49052093  energy(sigma->0) =     -384.49052093
 Edisp (eV)   -2.22807
  in kB      -2.22563    -2.57144    -2.25684     0.00000    -0.00000     0.01562
  external pressure =       -2.35 kB  Pullay stress =        0.00 kB
 VOLUME and BASIS-vectors are now :
 -----------------------------------------------------------------------------
  energy-cutoff  :      600.00
  volume of cell :      535.69
      direct lattice vectors                 reciprocal lattice vectors
    -0.000000000 -6.101813834 -0.000000000    -0.066407251 -0.163885695 -0.011822139
    -7.528451804  3.050906917 -0.004754828    -0.132814502  0.000000000 -0.023644278
     2.075760171 -0.000000000-11.659948265     0.000054161  0.000000000 -0.085754032
  length of vectors
     6.101813834  8.123154694 11.843275469     0.177223607  0.134902720  0.085754049

VASP's OUTCAR for Cs7Mg6F19, relaxed in r2SCAN+D4
  FREE ENERGIE OF THE ION-ELECTRON SYSTEM (eV)
  ---------------------------------------------------
  free  energy   TOTEN  =      -383.39400771 eV
  energy  without entropy=     -383.39400771  energy(sigma->0) =     -383.39400771
  Edisp (eV):   -1.11845
  in kB      -1.81472    -2.17216    -1.85435     0.00000    -0.00000     0.02612
  external pressure =       -1.95 kB  Pullay stress =        0.00 kB
 VOLUME and BASIS-vectors are now :
 -----------------------------------------------------------------------------
  energy-cutoff  :      600.00
  volume of cell :      539.90
      direct lattice vectors                 reciprocal lattice vectors
    -0.000000000 -6.117720147 -0.000000000    -0.066265043 -0.163459586 -0.011752928
    -7.543969705  3.058860074 -0.008382660    -0.132530087  0.000000000 -0.023505857
     2.074442777 -0.000000000-11.696067276     0.000094985  0.000000000 -0.085481977
  length of vectors
     6.117720147  8.140526649 11.878606928     0.176771670  0.134598474  0.085482030

VASP's OUTCAR for CsZnF3, relaxed in r2SCAN+D3(BJ)
  FREE ENERGIE OF THE ION-ELECTRON SYSTEM (eV)
  ---------------------------------------------------
  free  energy   TOTEN  =      -177.60940339 eV
  energy  without entropy=     -177.60940339  energy(sigma->0) =     -177.60940339
 Edisp (eV)   -1.02457
  in kB      -2.23853    -2.23853    -2.22883    -0.00000    -0.00000     0.00000
  external pressure =       -2.24 kB  Pullay stress =        0.00 kB
 VOLUME and BASIS-vectors are now :
 -----------------------------------------------------------------------------
  energy-cutoff  :      600.00
  volume of cell :      244.72
      direct lattice vectors                 reciprocal lattice vectors
    -3.077561162  5.330492296  0.000000000    -0.162466308  0.093799967 -0.089380790
     3.077561162  5.330492296  0.000000000     0.162466308  0.093799967  0.044690395
     3.077561162 -1.776830765 -7.458724289    -0.000000000  0.000000000 -0.134071184
  length of vectors
     6.155122324  6.155122324  8.262026282     0.207804381  0.192849595  0.134071184

VASP's OUTCAR for CsZnF3, relaxed in r2SCAN+D4
  FREE ENERGIE OF THE ION-ELECTRON SYSTEM (eV)
  ---------------------------------------------------
  free  energy   TOTEN  =      -177.25457720 eV
  energy  without entropy=     -177.25457720  energy(sigma->0) =     -177.25457720
  Edisp (eV):   -0.66557
  in kB      -2.36366    -2.36366    -2.34504    -0.00000     0.00000     0.00000
  external pressure =       -2.36 kB  Pullay stress =        0.00 kB
 VOLUME and BASIS-vectors are now :
 -----------------------------------------------------------------------------
  energy-cutoff  :      600.00
  volume of cell :      245.91
      direct lattice vectors                 reciprocal lattice vectors
    -3.082902304  5.339743426 -0.000000000    -0.162184834  0.093637458 -0.089258420
     3.082902304  5.339743426 -0.000000000     0.162184834  0.093637458  0.044629210
     3.082902304 -1.779914475 -7.468949918    -0.000000000 -0.000000000 -0.133887630
  length of vectors
     6.165804609  6.165804609  8.273910504     0.207458332  0.192519247  0.133887630

VASP's OUTCAR for Cs4Zn3F10, relaxed in r2SCAN+D3(BJ)
  FREE ENERGIE OF THE ION-ELECTRON SYSTEM (eV)
  ---------------------------------------------------
  free  energy   TOTEN  =      -427.07440303 eV
  energy  without entropy=     -427.07440303  energy(sigma->0) =     -427.07440303
 Edisp (eV)   -2.24767
  in kB      -2.54126    -2.57395    -2.64360    -0.00000     0.00000     0.00000
  external pressure =       -2.59 kB  Pullay stress =        0.00 kB
 VOLUME and BASIS-vectors are now :
 -----------------------------------------------------------------------------
  energy-cutoff  :      600.00
  volume of cell :      612.65
      direct lattice vectors                 reciprocal lattice vectors
    -6.168715674  0.000000000  0.000000000    -0.162108298 -0.069131563  0.000000000
    -3.084357837  7.232586383  0.000000000     0.000000000  0.138263126  0.000000000
     0.000000000  0.000000000-13.731585483     0.000000000  0.000000000 -0.072824802
  length of vectors
     6.168715674  7.862796516 13.731585483     0.176233576  0.138263126  0.072824802

VASP's OUTCAR for Cs4Zn3F10, relaxed in r2SCAN+D4
  FREE ENERGIE OF THE ION-ELECTRON SYSTEM (eV)
  ---------------------------------------------------
  free  energy   TOTEN  =      -426.24329127 eV
  energy  without entropy=     -426.24329127  energy(sigma->0) =     -426.24329127
  Edisp (eV):   -1.40615
  in kB      -2.30546    -2.34080    -2.39515     0.00000     0.00000     0.00000
  external pressure =       -2.35 kB  Pullay stress =        0.00 kB
 VOLUME and BASIS-vectors are now :
 -----------------------------------------------------------------------------
  energy-cutoff  :      600.00
  volume of cell :      616.10
      direct lattice vectors                 reciprocal lattice vectors
    -6.179891546 -0.000000000  0.000000000    -0.161815137 -0.069012893 -0.000000000
    -3.089945773  7.245023059  0.000000000     0.000000000  0.138025786  0.000000000
     0.000000000  0.000000000-13.760324987    -0.000000000  0.000000000 -0.072672702
  length of vectors
     6.179891546  7.876428379 13.760324987     0.175917362  0.138025786  0.072672702

VASP's OUTCAR for Cs4Zn3F10, relaxed in r2SCAN+rVV10
  FREE ENERGIE OF THE ION-ELECTRON SYSTEM (eV)
  ---------------------------------------------------
  free  energy   TOTEN  =      -414.3592057453 eV
  energy  without entropy=     -414.3592057453  energy(sigma->0) =     -414.35920575
  in kB       -2.1368237     -2.1159995     -2.0990700      0.0000000     -0.0000000      0.0000000
  external PRESSURE =      -2.1172977 kB  Pullay stress =       0.0000000 kB
 VOLUME and BASIS-vectors are now :
 -----------------------------------------------------------------------------
  energy-cutoff  :      600.00
  volume of cell :      606.48
      direct lattice vectors                 reciprocal lattice vectors
    -6.148496887  0.000000000  0.000000000    -0.162641377 -0.069309170  0.000000000
    -3.074248444  7.214052627  0.000000000     0.000000000  0.138618340  0.000000000
     0.000000000  0.000000000-13.673036573     0.000000000  0.000000000 -0.073136643
  length of vectors
     6.148496887  7.841782883 13.673036573     0.176793604  0.138618340  0.073136643

VASP's OUTCAR for Cs4Ni3F10, relaxed in r2SCAN+D3(BJ)
  FREE ENERGIE OF THE ION-ELECTRON SYSTEM (eV)
  ---------------------------------------------------
  free  energy   TOTEN  =      -445.00847805 eV
  energy  without entropy=     -445.00847805  energy(sigma->0) =     -445.00847805
 Edisp (eV)   -2.18141
  in kB      -7.19332    -7.28402    -7.34043     0.00000     0.00000     0.00000
  external pressure =       -7.27 kB  Pullay stress =        0.00 kB
 VOLUME and BASIS-vectors are now :
 -----------------------------------------------------------------------------
  energy-cutoff  :      600.00
  volume of cell :      599.87
      direct lattice vectors                 reciprocal lattice vectors
    -6.115023529  0.000000000  0.000000000    -0.163531668 -0.069489039  0.000000000
    -3.057511764  7.195379409  0.000000000     0.000000000  0.138978078  0.000000000
     0.000000000  0.000000000-13.633518176     0.000000000  0.000000000 -0.073348639
  length of vectors
     6.115023529  7.818047264 13.633518176     0.177683238  0.138978078  0.073348639

VASP's OUTCAR for Cs4Ni3F10, relaxed in r2SCAN+D4
  FREE ENERGIE OF THE ION-ELECTRON SYSTEM (eV)
  ---------------------------------------------------
  free  energy   TOTEN  =      -444.24439988 eV
  energy  without entropy=     -444.24439988  energy(sigma->0) =     -444.24439988
  Edisp (eV):   -1.40806
  in kB      -7.34360    -7.31485    -7.42995     0.00000     0.00000     0.00000
  external pressure =       -7.36 kB  Pullay stress =        0.00 kB
 VOLUME and BASIS-vectors are now :
 -----------------------------------------------------------------------------
  energy-cutoff  :      600.00
  volume of cell :      603.46
      direct lattice vectors                 reciprocal lattice vectors
    -6.125527053  0.000000000  0.000000000    -0.163251258 -0.069330060  0.000000000
    -3.062763527  7.211878910  0.000000000     0.000000000  0.138660121  0.000000000
     0.000000000  0.000000000-13.660189430     0.000000000  0.000000000 -0.073205427
  length of vectors
     6.125527053  7.835286710 13.660189430     0.177362991  0.138660121  0.073205427

VASP's OUTCAR for Cs4Ni3F10, relaxed in r2SCAN+rVV10
  FREE ENERGIE OF THE ION-ELECTRON SYSTEM (eV)
  ---------------------------------------------------
  free  energy   TOTEN  =      -431.5552371782 eV
  energy  without entropy=     -431.5552371782  energy(sigma->0) =     -431.55523718
  in kB       -8.3471680     -8.1999343     -8.2438790      0.0000000     -0.0000000      0.0000000
  external PRESSURE =      -8.2636604 kB  Pullay stress =       0.0000000 kB
 VOLUME and BASIS-vectors are now :
 -----------------------------------------------------------------------------
  energy-cutoff  :      600.00
  volume of cell :      594.70
      direct lattice vectors                 reciprocal lattice vectors
    -6.100195013  0.000000000  0.000000000    -0.163929186 -0.069695305  0.000000000
    -3.050097507  7.174084393  0.000000000     0.000000000  0.139390610  0.000000000
     0.000000000  0.000000000-13.589079543     0.000000000  0.000000000 -0.073588501
  length of vectors
     6.100195013  7.795548837 13.589079543     0.178129766  0.139390610  0.073588501

VASP's OUTCAR for Cs4Mg3F10, relaxed in r2SCAN+D3(BJ)
  FREE ENERGIE OF THE ION-ELECTRON SYSTEM (eV)
  ---------------------------------------------------
  free  energy   TOTEN  =      -420.39137798 eV
  energy  without entropy=     -420.39137798  energy(sigma->0) =     -420.39137798
 Edisp (eV)   -2.32415
  in kB      -4.59883    -4.23635    -4.41593    -0.00000     0.00000     0.00000
  external pressure =       -4.42 kB  Pullay stress =        0.00 kB
 VOLUME and BASIS-vectors are now :
 -----------------------------------------------------------------------------
  energy-cutoff  :      600.00
  volume of cell :      597.12
      direct lattice vectors                 reciprocal lattice vectors
    -6.091976563  0.000000000  0.000000000    -0.164150336 -0.069066941  0.000000000
    -3.045988282  7.239353490  0.000000000     0.000000000  0.138133882  0.000000000
     0.000000000  0.000000000-13.539560304     0.000000000  0.000000000 -0.073857642
  length of vectors
     6.091976563  7.854061597 13.539560304     0.178088672  0.138133882  0.073857642

VASP's OUTCAR for Cs4Mg3F10, relaxed in r2SCAN+D4
  FREE ENERGIE OF THE ION-ELECTRON SYSTEM (eV)
  ---------------------------------------------------
  free  energy   TOTEN  =      -419.24589936 eV
  energy  without entropy=     -419.24589936  energy(sigma->0) =     -419.24589936
  Edisp (eV):   -1.16838
  in kB      -1.64188    -1.29679    -1.43106     0.00000     0.00000     0.00000
  external pressure =       -1.46 kB  Pullay stress =        0.00 kB
 VOLUME and BASIS-vectors are now :
 -----------------------------------------------------------------------------
  energy-cutoff  :      600.00
  volume of cell :      600.57
      direct lattice vectors                 reciprocal lattice vectors
    -6.104402814  0.000000000  0.000000000    -0.163816188 -0.068938530  0.000000000
    -3.052201407  7.252838118  0.000000000     0.000000000  0.137877060  0.000000000
     0.000000000  0.000000000-13.564729508     0.000000000  0.000000000 -0.073720600
  length of vectors
     6.104402814  7.868900444 13.564729508     0.177730876  0.137877060  0.073720600

VASP's OUTCAR for Cs4Mg3F10, relaxed in r2SCAN+rVV10
  FREE ENERGIE OF THE ION-ELECTRON SYSTEM (eV)
  ---------------------------------------------------
  free  energy   TOTEN  =      -409.4412468591 eV
  energy  without entropy=     -409.4412468591  energy(sigma->0) =     -409.44124686
  in kB       -3.8612372     -3.7554175     -3.9948283      0.0000000      0.0000000      0.0000000
  external PRESSURE =      -3.8704943 kB  Pullay stress =       0.0000000 kB
 VOLUME and BASIS-vectors are now :
 -----------------------------------------------------------------------------
  energy-cutoff  :      600.00
  volume of cell :      592.59
      direct lattice vectors                 reciprocal lattice vectors
    -6.077841228  0.000000000  0.000000000    -0.164532103 -0.069243768  0.000000000
    -3.038920614  7.220866471  0.000000000     0.000000000  0.138487535  0.000000000
     0.000000000  0.000000000-13.502470636     0.000000000  0.000000000 -0.074060520
  length of vectors
     6.077841228  7.834280509 13.502470636     0.178509138  0.138487535  0.074060520
